# A search for the first reaction for F1-1: TbNd2Zr3

Its self-consistent runs, the preliminary ones and those for corrections included. Energies and band edges depend on the cutoff and k-points, and different programs and functionals share no zero
| Program | Functional | Cutoff (eV) | Cell | Å³/atom | k-points | Energy (eV) | Pressure (GPa) | Largest force (eV/Å) |
| --- | --- | --- | --- | --- | --- | --- | --- | --- |
| VASP | r2scan+rvv10 (spin, 4f in the core) | 500 | Tb1Nd8 | 34.967 | 8 | −264.50279 |  | 0.0492 |
| VASP | r2scan+rvv10 (spin, 4f in the core) | 600 | Tb1Nd8 | 34.560 | 8 | −264.50889 | −0.003 | 0.0055 |
| VASP | r2scan+rvv10 (4f in the core) | 500 | Tb1Nd8 | 34.560 | 15 | −264.33117 |  | 0.0587 |
| VASP | r2scan+rvv10 (spin, 4f in the core) | 500 | Tb1Nd8 | 34.560 | 15 | −264.33219 |  | 0.0523 |
| VASP | r2scan+rvv10 (spin, 4f in the core) | 600 | Tb1Nd8 | 34.560 | 26 | −264.38518 | −0.084 | 0.0529 |
| VASP | r2scan+rvv10 (spin, 4f in the core) | 500 | Tb5Nd7 | 34.460 | 9 | −359.24343 |  | 0.0479 |
| VASP | r2scan+rvv10 (4f in the core) | 600 | Tb5Nd7 | 33.333 | 11 | −359.28513 | 0.020 | 0.0046 |
| VASP | r2scan+rvv10 (spin, 4f in the core) | 500 | Tb5Nd7 | 33.333 | 25 | −359.14682 |  | 0.0396 |
| VASP | r2scan+rvv10 (4f in the core) | 500 | Tb5Nd7 | 33.333 | 25 | −359.14659 |  | 0.0388 |
| VASP | r2scan+rvv10 (4f in the core) | 600 | Tb5Nd7 | 33.333 | 40 | −359.18298 | 0.157 | 0.0332 |
| VASP | r2scan+rvv10 (spin, 4f in the core) | 500 | Tb3Nd13 | 34.198 | 5 | −472.63748 |  | 0.0414 |
| VASP | r2scan+rvv10 (spin, 4f in the core) | 600 | Tb3Nd13 | 34.151 | 8 | −472.24263 | 0.000 | 0.0009 |
| VASP | r2scan+rvv10 (spin, 4f in the core) | 600 | Tb3Nd13 | 34.150 | 8 | −472.24263 | 0.000 | 0.0010 |
| VASP | r2scan+rvv10 (spin, 4f in the core) | 500 | Tb3Nd13 | 34.151 | 16 | −472.17029 |  | 0.0140 |
| VASP | r2scan+rvv10 (4f in the core) | 500 | Tb3Nd13 | 34.151 | 16 | −472.17028 |  | 0.0143 |
| VASP | r2scan+rvv10 (4f in the core) | 600 | Tb3Nd13 | 34.151 | 26 | −472.18714 | 0.012 | 0.0127 |
| VASP | r2scan+rvv10 (spin, 4f in the core) | 500 | Tb6Nd2 | 33.653 | 9 | −244.20266 |  | 0.0278 |
| VASP | r2scan+rvv10 (spin, 4f in the core) | 600 | Tb6Nd2 | 33.197 | 9 | −244.21364 | −0.015 | 0.0052 |
| VASP | r2scan+rvv10 (4f in the core) | 500 | Tb6Nd2 | 33.197 | 20 | −244.10995 |  | 0.0525 |
| VASP | r2scan+rvv10 (spin, 4f in the core) | 500 | Tb6Nd2 | 33.197 | 20 | −244.21945 |  | 0.0211 |
| VASP | r2scan+rvv10 (spin, 4f in the core) | 500 | Tb6Nd2 | 33.197 | 20 | −244.13567 |  | 0.0550 |
| VASP | r2scan+rvv10 (spin, 4f in the core) | 500 | Tb6Nd2 | 33.197 | 20 | −244.21945 |  | 0.0213 |
| VASP | r2scan+rvv10 (spin, 4f in the core) | 500 | Tb6Nd2 | 33.197 | 20 | −244.13568 |  | 0.0550 |
| VASP | r2scan+rvv10 (spin, 4f in the core) | 500 | Tb12Nd4 | 33.197 | 12 | −488.52654 |  | 0.0329 |
| VASP | r2scan+rvv10 (spin, 4f in the core) | 600 | Tb12Nd4 | 33.343 | 6 | −488.59643 | −0.011 | 0.0176 |
| VASP | r2scan+rvv10 (spin, 4f in the core) | 600 | Tb12Nd4 | 33.343 | 24 | −488.51186 | −0.089 | 0.0255 |
| VASP | r2scan+rvv10 (spin, 4f in the core) | 500 | Tb2Nd10 | 34.778 | 6 | −353.78367 |  | 0.0848 |
| VASP | r2scan+rvv10 (spin, 4f in the core) | 600 | Tb2Nd10 | 34.273 | 10 | −353.72124 | 0.000 | 0.0048 |
| VASP | r2scan+rvv10 (spin, 4f in the core) | 600 | Tb2Nd10 | 34.449 | 10 | −353.77893 | −0.024 | 0.0106 |
| VASP | r2scan+rvv10 (4f in the core) | 500 | Tb2Nd10 | 34.449 | 18 | −353.70486 |  | 0.0504 |
| VASP | r2scan+rvv10 (spin, 4f in the core) | 500 | Tb2Nd10 | 34.449 | 18 | −353.70484 |  | 0.0504 |
| VASP | r2scan+rvv10 (spin, 4f in the core) | 500 | Tb2Nd10 | 34.449 | 18 | −353.74532 |  | 0.0330 |
| VASP | r2scan+rvv10 (spin, 4f in the core) | 500 | Tb2Nd10 | 34.449 | 18 | −353.70487 |  | 0.0502 |
| VASP | r2scan+rvv10 (spin, 4f in the core) | 500 | Tb2Nd10 | 34.449 | 18 | −353.70479 |  | 0.0517 |
| VASP | r2scan+rvv10 (spin, 4f in the core) | 500 | Tb2Nd10 | 34.449 | 18 | −353.70485 |  | 0.0503 |
| VASP | r2scan+rvv10 (spin, 4f in the core) | 500 | Tb4Nd20 | 34.449 | 15 | −707.42493 |  | 0.0538 |
| VASP | r2scan+rvv10 (spin, 4f in the core) | 500 | Tb2Nd10 | 34.449 | 24 | −353.71239 |  | 0.0535 |
| VASP | r2scan+rvv10 (spin, 4f in the core) | 500 | Tb2Nd10 | 34.449 | 24 | −353.73114 |  | 0.0372 |
| VASP | r2scan+rvv10 (spin, 4f in the core) | 500 | Tb4Nd20 | 34.449 | 12 | −707.37383 |  | 0.0550 |
| VASP | r2scan+rvv10 (spin, 4f in the core) | 500 | Tb2Nd10 | 34.449 | 20 | −353.68647 |  | 0.0549 |
| VASP | r2scan+rvv10 (spin, 4f in the core) | 500 | Tb2Nd10 | 34.449 | 20 | −353.68650 |  | 0.0550 |
| VASP | r2scan+rvv10 (spin, 4f in the core) | 600 | Tb2Nd10 | 34.449 | 30 | −353.69362 | −0.186 | 0.0550 |
| VASP | r2scan+rvv10 (spin, 4f in the core) | 600 | Tb2Nd10 | 34.449 | 30 | −353.73825 | −0.004 | 0.0226 |
| VASP | r2scan+rvv10 (spin, 4f in the core) | 500 | Tb1Nd1 | 34.390 | 15 | −60.11296 |  | 0.0000 |
| VASP | r2scan+rvv10 (spin, 4f in the core) | 600 | Tb1Nd1 | 34.273 | 30 | −60.12949 | −0.005 | 0.0000 |
| VASP | r2scan+rvv10 (4f in the core) | 500 | Tb1Nd1 | 34.273 | 64 | −60.10713 |  | 0.0000 |
| VASP | r2scan+rvv10 (spin, 4f in the core) | 500 | Tb1Nd1 | 34.273 | 64 | −60.12285 |  | 0.0000 |
| VASP | r2scan+rvv10 (spin, 4f in the core) | 500 | Tb1Nd1 | 34.273 | 64 | −60.11855 |  | 0.0000 |
| VASP | r2scan+rvv10 (spin, 4f in the core) | 500 | Tb2Nd2 | 34.273 | 80 | −120.21285 |  | 0.0001 |
| VASP | r2scan+rvv10 (spin, 4f in the core) | 500 | Tb1Nd1 | 34.273 | 64 | −60.12051 |  | 0.0000 |
| VASP | r2scan+rvv10 (spin, 4f in the core) | 500 | Tb2Nd2 | 34.273 | 58 | −120.28345 |  | 0.0010 |
| VASP | r2scan+rvv10 (spin, 4f in the core) | 500 | Tb1Nd1 | 34.273 | 80 | −60.12401 |  | 0.0000 |
| VASP | r2scan+rvv10 (spin, 4f in the core) | 600 | Tb2Nd2 | 34.273 | 119 | −120.28270 | −0.195 | 0.0032 |
| VASP | r2scan+rvv10 (spin, 4f in the core) | 500 | Nd2Tb1 | 34.304 | 12 | −89.23130 |  | 0.2008 |
| VASP | r2scan+rvv10 (spin, 4f in the core) | 600 | Nd2Tb1 | 33.743 | 14 | −89.34825 | −0.018 | 0.0327 |
| VASP | r2scan+rvv10 (4f in the core) | 500 | Nd2Tb1 | 33.743 | 30 | −89.28115 |  | 0.1389 |
| VASP | r2scan+rvv10 (spin, 4f in the core) | 500 | Nd2Tb1 | 33.743 | 30 | −89.28130 |  | 0.1381 |
| VASP | r2scan+rvv10 (spin, 4f in the core) | 500 | Nd2Tb1 | 33.743 | 30 | −89.28405 |  | 0.1096 |
| VASP | r2scan+rvv10 (spin, 4f in the core) | 500 | Nd4Tb2 | 33.743 | 36 | −178.59662 |  | 0.1218 |
| VASP | r2scan+rvv10 (spin, 4f in the core) | 500 | Nd2Tb1 | 33.743 | 38 | −89.29886 |  | 0.1145 |
| VASP | r2scan+rvv10 (spin, 4f in the core) | 500 | Nd2Tb1 | 33.743 | 38 | −89.30015 |  | 0.0922 |
| VASP | r2scan+rvv10 (spin, 4f in the core) | 500 | Nd4Tb2 | 33.743 | 25 | −178.58946 |  | 0.1802 |
| VASP | r2scan+rvv10 (spin, 4f in the core) | 500 | Nd2Tb1 | 33.743 | 35 | −89.30651 |  | 0.0416 |
| VASP | r2scan+rvv10 (spin, 4f in the core) | 600 | Nd2Tb1 | 33.743 | 108 | −89.30093 | 0.052 | 0.1225 |
| VASP | r2scan+rvv10 (spin, 4f in the core) | 600 | Nd2Tb1 | 33.743 | 108 | −89.30367 | 0.301 | 0.0301 |
| VASP | r2scan+rvv10 (spin, 4f in the core) | 500 | Tb1Nd7 | 34.782 | 3 | −235.44399 |  | 0.0000 |
| VASP | r2scan+rvv10 (spin, 4f in the core) | 600 | Tb1Nd7 | 34.454 | 4 | −235.32150 | −0.001 | 0.0000 |
| VASP | r2scan+rvv10 (spin, 4f in the core) | 600 | Tb1Nd7 | 34.454 | 4 | −235.32150 | −0.005 | 0.0000 |
| VASP | r2scan+rvv10 (spin, 4f in the core) | 500 | Tb1Nd7 | 34.454 | 10 | −235.26242 |  | 0.0000 |
| VASP | r2scan+rvv10 (4f in the core) | 500 | Tb1Nd7 | 34.454 | 10 | −235.26242 |  | 0.0000 |
| VASP | r2scan+rvv10 (4f in the core) | 600 | Tb1Nd7 | 34.454 | 16 | −235.21405 | −0.105 | 0.0000 |
| VASP | r2scan+rvv10 (spin, 4f in the core) | 500 | Tb7Nd5 | 34.089 | 9 | −362.80239 |  | 0.0474 |
| VASP | r2scan+rvv10 (4f in the core) | 600 | Tb7Nd5 | 32.731 | 11 | −362.90263 | 0.022 | 0.0030 |
| VASP | r2scan+rvv10 (spin, 4f in the core) | 500 | Tb7Nd5 | 32.731 | 25 | −362.74998 |  | 0.0379 |
| VASP | r2scan+rvv10 (4f in the core) | 500 | Tb7Nd5 | 32.731 | 25 | −362.74972 |  | 0.0389 |
| VASP | r2scan+rvv10 (4f in the core) | 600 | Tb7Nd5 | 32.731 | 40 | −362.77552 | 0.185 | 0.0336 |
| VASP | r2scan+rvv10 (spin, 4f in the core) | 500 | Tb2Nd7 | 34.666 | 6 | −266.13820 |  | 0.0591 |
| VASP | r2scan+rvv10 (spin, 4f in the core) | 600 | Tb2Nd7 | 34.193 | 8 | −266.26332 | −0.019 | 0.0044 |
| VASP | r2scan+rvv10 (spin, 4f in the core) | 500 | Tb2Nd7 | 34.193 | 16 | −266.11223 |  | 0.0231 |
| VASP | r2scan+rvv10 (4f in the core) | 500 | Tb2Nd7 | 34.193 | 16 | −266.11223 |  | 0.0232 |
| VASP | r2scan+rvv10 (4f in the core) | 600 | Tb2Nd7 | 34.193 | 32 | −266.15803 | −0.094 | 0.0368 |
| VASP | r2scan+rvv10 (spin, 4f in the core) | 500 | Tb3Nd4 | 34.207 | 9 | −209.43645 |  | 0.0496 |
| VASP | r2scan+rvv10 (4f in the core) | 600 | Tb3Nd4 | 33.450 | 14 | −209.59097 | 0.001 | 0.0031 |
| VASP | r2scan+rvv10 (spin, 4f in the core) | 500 | Tb3Nd4 | 33.450 | 27 | −209.55103 |  | 0.0735 |
| VASP | r2scan+rvv10 (4f in the core) | 500 | Tb3Nd4 | 33.450 | 27 | −209.55103 |  | 0.0739 |
| VASP | r2scan+rvv10 (4f in the core) | 600 | Tb3Nd4 | 33.450 | 47 | −209.55346 | −0.075 | 0.0552 |
| VASP | r2scan+rvv10 (spin, 4f in the core) | 500 | Tb3 | 33.575 | 10 | −92.89782 |  | 0.0055 |
| VASP | r2scan+rvv10 (spin, 4f in the core) | 600 | Tb3 | 31.987 | 14 | −92.92349 | 0.058 | 0.0089 |
| VASP | r2scan+rvv10 (4f in the core) | 500 | Tb3 | 31.987 | 42 | −92.92407 |  | 0.0731 |
| VASP | r2scan+rvv10 (spin, 4f in the core) | 500 | Tb3 | 31.987 | 42 | −92.92467 |  | 0.0617 |
| VASP | r2scan+rvv10 (spin, 4f in the core) | 500 | Tb3 | 31.987 | 42 | −92.98747 |  | 0.1335 |
| VASP | r2scan+rvv10 (spin, 4f in the core) | 500 | Tb6 | 31.987 | 64 | −185.84871 |  | 0.0622 |
| VASP | r2scan+rvv10 (spin, 4f in the core) | 500 | Tb3 | 31.987 | 48 | −92.92672 |  | 0.0526 |
| VASP | r2scan+rvv10 (spin, 4f in the core) | 600 | Tb3 | 32.357 | 14 | −92.96493 | −0.014 | 0.0030 |
| VASP | r2scan+rvv10 (spin, 4f in the core) | 600 | Tb3 | 32.357 | 130 | −92.99120 | −0.171 | 0.0030 |
| VASP | r2scan+rvv10 (spin) | 500 | Zr4Ta8 | 20.320 | 8 | −502.21196 |  | 0.4081 |
| VASP | r2scan+rvv10 | 600 | Zr4Ta8 | 19.881 | 8 | −502.45844 | −0.021 | 0.0133 |
| VASP | r2scan+rvv10 (spin) | 500 | Zr4Ta8 | 19.881 | 21 | −502.23745 |  | 0.0181 |
| VASP | r2scan+rvv10 | 500 | Zr4Ta8 | 19.881 | 21 | −502.23744 |  | 0.0174 |
| VASP | r2scan+rvv10 | 600 | Zr4Ta8 | 19.881 | 24 | −502.40635 | −0.066 | 0.0090 |
| VASP | r2scan+rvv10 (spin, 4f in the core) | 500 | Tb2Nd1 | 34.115 | 10 | −91.16149 |  | 0.0046 |
| VASP | r2scan+rvv10 (spin, 4f in the core) | 600 | Tb2Nd1 | 33.024 | 14 | −91.13575 | 0.019 | 0.0012 |
| VASP | r2scan+rvv10 (4f in the core) | 500 | Tb2Nd1 | 33.024 | 42 | −91.16590 |  | 0.0692 |
| VASP | r2scan+rvv10 (spin, 4f in the core) | 500 | Tb2Nd1 | 33.024 | 42 | −91.16641 |  | 0.0494 |
| VASP | r2scan+rvv10 (spin, 4f in the core) | 500 | Tb2Nd1 | 33.024 | 42 | −91.19931 |  | 0.0978 |
| VASP | r2scan+rvv10 (spin, 4f in the core) | 500 | Tb4Nd2 | 33.024 | 64 | −182.32557 |  | 0.0634 |
| VASP | r2scan+rvv10 (spin, 4f in the core) | 500 | Tb2Nd1 | 33.024 | 48 | −91.16505 |  | 0.0419 |
| VASP | r2scan+rvv10 (spin, 4f in the core) | 600 | Tb2Nd1 | 33.024 | 130 | −91.19545 | 0.090 | 0.0882 |
| VASP | r2scan+rvv10 (spin, 4f in the core) | 500 | Tb3Nd5 | 34.416 | 8 | −238.83495 |  | 0.0362 |
| VASP | r2scan+rvv10 (4f in the core) | 600 | Tb3Nd5 | 33.428 | 12 | −238.72810 | 0.029 | 0.0012 |
| VASP | r2scan+rvv10 (spin, 4f in the core) | 500 | Tb3Nd5 | 33.428 | 27 | −238.74357 |  | 0.0198 |
| VASP | r2scan+rvv10 (4f in the core) | 500 | Tb3Nd5 | 33.428 | 27 | −238.74357 |  | 0.0197 |
| VASP | r2scan+rvv10 (4f in the core) | 600 | Tb3Nd5 | 33.428 | 42 | −238.74026 | 0.162 | 0.0064 |
| VASP | r2scan+rvv10 (spin, 4f in the core) | 500 | Tb3Nd7 | 34.630 | 6 | −296.94693 |  | 0.0379 |
| VASP | r2scan+rvv10 (spin, 4f in the core) | 600 | Tb3Nd7 | 33.898 | 9 | −297.10919 | −0.010 | 0.0081 |
| VASP | r2scan+rvv10 (4f in the core) | 500 | Tb3Nd7 | 33.898 | 25 | −297.08391 |  | 0.0439 |
| VASP | r2scan+rvv10 (spin, 4f in the core) | 500 | Tb3Nd7 | 33.898 | 25 | −297.08408 |  | 0.0437 |
| VASP | r2scan+rvv10 (spin, 4f in the core) | 500 | Tb3Nd7 | 33.898 | 25 | −297.08404 |  | 0.0436 |
| VASP | r2scan+rvv10 (spin, 4f in the core) | 600 | Tb3Nd7 | 33.898 | 50 | −297.09573 | −0.086 | 0.0476 |
| VASP | r2scan+rvv10 (spin, 4f in the core) | 600 | Tb3Nd7 | 33.898 | 50 | −297.09549 | −0.084 | 0.0470 |
| VASP | r2scan+rvv10 (spin, 4f in the core) | 500 | Tb4Nd5 | 34.019 | 8 | −269.79517 |  | 0.0359 |
| VASP | r2scan+rvv10 (4f in the core) | 600 | Tb4Nd5 | 33.337 | 8 | −269.81113 | 0.001 | 0.0061 |
| VASP | r2scan+rvv10 (spin, 4f in the core) | 500 | Tb4Nd5 | 33.337 | 15 | −269.65426 |  | 0.0452 |
| VASP | r2scan+rvv10 (4f in the core) | 500 | Tb4Nd5 | 33.337 | 15 | −269.65427 |  | 0.0453 |
| VASP | r2scan+rvv10 (4f in the core) | 600 | Tb4Nd5 | 33.337 | 26 | −269.67878 | 0.019 | 0.0416 |
| VASP | r2scan+rvv10 (spin, 4f in the core) | 500 | Tb1Nd4 | 34.670 | 5 | −147.52818 |  | 0.1782 |
| VASP | r2scan+rvv10 (spin, 4f in the core) | 600 | Tb1Nd4 | 34.239 | 8 | −147.66953 | −0.007 | 0.0081 |
| VASP | r2scan+rvv10 (spin, 4f in the core) | 600 | Tb1Nd4 | 34.549 | 8 | −147.75249 | −0.003 | 0.0048 |
| VASP | r2scan+rvv10 (4f in the core) | 500 | Tb1Nd4 | 34.549 | 21 | −147.64801 |  | 0.0338 |
| VASP | r2scan+rvv10 (spin, 4f in the core) | 500 | Tb1Nd4 | 34.549 | 21 | −147.64801 |  | 0.0328 |
| VASP | r2scan+rvv10 (spin, 4f in the core) | 500 | Tb1Nd4 | 34.549 | 21 | −147.70384 |  | 0.0222 |
| VASP | r2scan+rvv10 (spin, 4f in the core) | 500 | Tb2Nd8 | 34.549 | 31 | −295.37986 |  | 0.0496 |
| VASP | r2scan+rvv10 (spin, 4f in the core) | 500 | Tb1Nd4 | 34.549 | 28 | −147.68976 |  | 0.0495 |
| VASP | r2scan+rvv10 (spin, 4f in the core) | 500 | Tb2Nd8 | 34.549 | 14 | −295.38000 |  | 0.0498 |
| VASP | r2scan+rvv10 (spin, 4f in the core) | 600 | Tb1Nd4 | 34.549 | 33 | −147.67693 | −0.363 | 0.0485 |
| VASP | r2scan+rvv10 (spin, 4f in the core) | 600 | Tb1Nd4 | 34.549 | 33 | −147.71798 | 0.045 | 0.0100 |
| VASP | r2scan+rvv10 (spin, 4f in the core) | 500 | Tb7Nd3 | 33.469 | 6 | −303.98750 |  | 0.0613 |
| VASP | r2scan+rvv10 (spin, 4f in the core) | 600 | Tb7Nd3 | 32.596 | 9 | −304.19622 | 0.007 | 0.0044 |
| VASP | r2scan+rvv10 (spin, 4f in the core) | 600 | Tb7Nd3 | 32.700 | 9 | −304.20073 | 0.005 | 0.0031 |
| VASP | r2scan+rvv10 (4f in the core) | 500 | Tb7Nd3 | 32.700 | 25 | −304.15790 |  | 0.0395 |
| VASP | r2scan+rvv10 (spin, 4f in the core) | 500 | Tb7Nd3 | 32.700 | 25 | −304.15817 |  | 0.0388 |
| VASP | r2scan+rvv10 (spin, 4f in the core) | 500 | Tb7Nd3 | 32.700 | 25 | −304.16063 |  | 0.0267 |
| VASP | r2scan+rvv10 (spin, 4f in the core) | 600 | Tb7Nd3 | 32.700 | 50 | −304.16512 | −0.150 | 0.0266 |
| VASP | r2scan+rvv10 (spin, 4f in the core) | 500 | Nd3Tb1 | 35.229 | 10 | −118.46299 |  | 0.0285 |
| VASP | r2scan+rvv10 (spin, 4f in the core) | 600 | Nd3Tb1 | 33.890 | 14 | −118.63113 | −0.020 | 0.0019 |
| VASP | r2scan+rvv10 (spin, 4f in the core) | 600 | Nd3Tb1 | 33.889 | 14 | −118.63113 | −0.019 | 0.0018 |
| VASP | r2scan+rvv10 (spin, 4f in the core) | 500 | Nd3Tb1 | 33.890 | 24 | −118.56615 |  | 0.0084 |
| VASP | r2scan+rvv10 (4f in the core) | 500 | Nd3Tb1 | 33.890 | 24 | −118.56615 |  | 0.0086 |
| VASP | r2scan+rvv10 (4f in the core) | 600 | Nd3Tb1 | 33.890 | 81 | −118.56179 | 0.056 | 0.0001 |
| VASP | r2scan+rvv10 (spin, 4f in the core) | 500 | Tb3Nd2 | 33.660 | 13 | −151.18048 |  | 0.0413 |
| VASP | r2scan+rvv10 (4f in the core) | 600 | Tb3Nd2 | 32.956 | 15 | −151.20361 | 0.005 | 0.0027 |
| VASP | r2scan+rvv10 (spin, 4f in the core) | 500 | Tb3Nd2 | 32.956 | 46 | −151.19905 |  | 0.0238 |
| VASP | r2scan+rvv10 (4f in the core) | 500 | Tb3Nd2 | 32.956 | 46 | −151.19905 |  | 0.0244 |
| VASP | r2scan+rvv10 (4f in the core) | 600 | Tb3Nd2 | 32.956 | 82 | −151.19825 | −0.110 | 0.0176 |
| VASP | r2scan+rvv10 (spin, 4f in the core) | 500 | Tb4Nd3 | 33.764 | 11 | −211.27942 |  | 0.0587 |
| VASP | r2scan+rvv10 (spin, 4f in the core) | 600 | Tb4Nd3 | 32.923 | 12 | −211.32659 | 0.009 | 0.0081 |
| VASP | r2scan+rvv10 (spin, 4f in the core) | 600 | Tb4Nd3 | 32.925 | 12 | −211.32659 | 0.007 | 0.0081 |
| VASP | r2scan+rvv10 (spin, 4f in the core) | 500 | Tb4Nd3 | 32.923 | 35 | −211.32452 |  | 0.0427 |
| VASP | r2scan+rvv10 (4f in the core) | 500 | Tb4Nd3 | 32.923 | 35 | −211.32452 |  | 0.0427 |
| VASP | r2scan+rvv10 (4f in the core) | 600 | Tb4Nd3 | 32.923 | 58 | −211.32367 | 0.049 | 0.0313 |
| VASP | r2scan+rvv10 (spin, 4f in the core) | 500 | Tb5Nd2 | 33.348 | 11 | −213.05580 |  | 0.0547 |
| VASP | r2scan+rvv10 (4f in the core) | 600 | Tb5Nd2 | 32.667 | 13 | −213.08994 | −0.007 | 0.0055 |
| VASP | r2scan+rvv10 (spin, 4f in the core) | 500 | Tb5Nd2 | 32.667 | 35 | −213.08197 |  | 0.0245 |
| VASP | r2scan+rvv10 (4f in the core) | 500 | Tb5Nd2 | 32.667 | 35 | −213.08198 |  | 0.0244 |
| VASP | r2scan+rvv10 (4f in the core) | 600 | Tb5Nd2 | 32.667 | 58 | −213.08317 | −0.191 | 0.0248 |
| VASP | r2scan+rvv10 (spin, 4f in the core) | 500 | Tb5Nd3 | 33.698 | 6 | −242.14008 |  | 0.1866 |
| VASP | r2scan+rvv10 (spin, 4f in the core) | 600 | Tb5Nd3 | 33.041 | 10 | −242.26734 | −0.007 | 0.0098 |
| VASP | r2scan+rvv10 (4f in the core) | 500 | Tb5Nd3 | 33.041 | 20 | −242.24754 |  | 0.1650 |
| VASP | r2scan+rvv10 (spin, 4f in the core) | 500 | Tb5Nd3 | 33.041 | 20 | −242.24760 |  | 0.1658 |
| VASP | r2scan+rvv10 (spin, 4f in the core) | 500 | Tb5Nd3 | 33.041 | 20 | −242.28172 |  | 0.0527 |
| VASP | r2scan+rvv10 (spin, 4f in the core) | 500 | Tb5Nd3 | 33.041 | 20 | −242.24777 |  | 0.1663 |
| VASP | r2scan+rvv10 (spin, 4f in the core) | 500 | Tb10Nd6 | 33.041 | 18 | −484.51572 |  | 0.1776 |
| VASP | r2scan+rvv10 (spin, 4f in the core) | 500 | Tb5Nd3 | 33.041 | 21 | −242.30918 |  | 0.0586 |
| VASP | r2scan+rvv10 (spin, 4f in the core) | 500 | Tb5Nd3 | 33.041 | 20 | −242.35102 |  | 0.1898 |
| VASP | r2scan+rvv10 (spin, 4f in the core) | 500 | Tb10Nd6 | 33.041 | 23 | −484.51962 |  | 0.1343 |
| VASP | r2scan+rvv10 (spin, 4f in the core) | 500 | Tb5Nd3 | 33.041 | 25 | −242.28575 |  | 0.0383 |
| VASP | r2scan+rvv10 (spin, 4f in the core) | 600 | Tb5Nd3 | 33.041 | 36 | −242.29368 | −0.015 | 0.0419 |
